# A search for the first reaction for S1: Ga3CoCl6

Its self-consistent runs, the preliminary ones and those for corrections included. Energies and band edges depend on the cutoff and k-points, and different programs and functionals share no zero. VASP's pressures are less well converged than its energies
| Program | Functional | Cutoff (eV) | Cell | Å³/atom | k-points | Energy (eV) | Pressure (GPa) | Largest force (eV/Å) |
| --- | --- | --- | --- | --- | --- | --- | --- | --- |
| VASP | r2scan+rvv10 (spin) | 500 | Ga2Cl4 | 33.356 | 13 | −52.08008 |  | 0.0808 |
| VASP | r2scan+rvv10 | 600 | Ga2Cl4 | 26.085 | 14 | −52.34319 | 0.002 | 0.0257 |
| VASP | r2scan+rvv10 | 600 | Ga2Cl4 | 26.052 | 14 | −52.34869 | −0.006 | 0.0055 |
| VASP | r2scan+rvv10 | 600 | Ga2Cl4 | 26.052 | 74 | −52.34898 | 0.060 | 0.0069 |
| VASP | r2scan+rvv10 (spin) | 500 | Ga8Cl16 | 28.628 | 6 | −208.41848 |  | 0.0902 |
| VASP | r2scan+rvv10 | 600 | Ga8Cl16 | 26.323 | 5 | −208.68210 | −0.039 | 0.0058 |
| VASP | r2scan+rvv10 | 600 | Ga8Cl16 | 26.323 | 16 | −208.68247 | 0.005 | 0.0064 |
| VASP | r2scan+rvv10 (spin) | 500 | Co3Si1 | 10.686 | 10 | −51.42281 |  | 0.0000 |
| VASP | r2scan+rvv10 (spin) | 600 | Co3Si1 | 10.555 | 16 | −51.50905 | −0.053 | 0.0000 |
| VASP | r2scan+rvv10 | 500 | Co3Si1 | 10.555 | 29 | −50.10568 |  | 0.0000 |
| VASP | r2scan+rvv10 (spin) | 500 | Co3Si1 | 10.555 | 29 | −51.40059 |  | 0.0000 |
| VASP | r2scan+rvv10 (spin) | 500 | Co3Si1 | 10.555 | 29 | −51.40060 |  | 0.0000 |
| VASP | r2scan+rvv10 (spin) | 500 | Co6Si2 | 10.555 | 35 | −101.97484 |  | 0.2857 |
| VASP | r2scan+rvv10 (spin) | 500 | Co6Si2 | 10.555 | 35 | −101.12000 |  | 0.4540 |
| VASP | r2scan+rvv10 (spin) | 500 | Co6Si2 | 10.555 | 39 | −101.62250 |  | 1.2544 |
| VASP | r2scan+rvv10 (spin) | 600 | Co3Si1 | 10.555 | 104 | −51.50187 | −0.139 | 0.0000 |
| VASP | r2scan+rvv10 (spin) | 500 | Co4Si4 | 10.531 | 8 | −94.34893 |  | 0.0210 |
| VASP | r2scan+rvv10 | 600 | Co4Si4 | 10.469 | 11 | −94.50768 | −0.143 | 0.0017 |
| VASP | r2scan+rvv10 (spin) | 500 | Co4Si4 | 10.469 | 22 | −94.36044 |  | 0.0097 |
| VASP | r2scan+rvv10 | 500 | Co4Si4 | 10.469 | 22 | −94.36045 |  | 0.0075 |
| VASP | r2scan+rvv10 | 600 | Co4Si4 | 10.469 | 45 | −94.51044 | −0.319 | 0.0023 |
| VASP | r2scan+rvv10 (spin) | 500 | Si2Co4 | 10.517 | 17 | −74.87617 |  | 0.3050 |
| VASP | r2scan+rvv10 (spin) | 600 | Si2Co4 | 10.456 | 24 | −75.04692 | 0.095 | 0.0046 |
| VASP | r2scan+rvv10 | 500 | Si2Co4 | 10.456 | 55 | −73.77779 |  | 0.9210 |
| VASP | r2scan+rvv10 (spin) | 500 | Si2Co4 | 10.456 | 55 | −74.86394 |  | 0.0509 |
| VASP | r2scan+rvv10 (spin) | 500 | Si2Co4 | 10.456 | 55 | −74.86394 |  | 0.0482 |
| VASP | r2scan+rvv10 (spin) | 500 | Si2Co4 | 10.456 | 55 | −74.86394 |  | 0.0500 |
| VASP | r2scan+rvv10 (spin) | 500 | Si2Co4 | 10.456 | 55 | −74.86394 |  | 0.0508 |
| VASP | r2scan+rvv10 (spin) | 600 | Si2Co4 | 10.456 | 94 | −75.02311 | −0.411 | 0.0491 |
| VASP | r2scan+rvv10 (spin) | 500 | Ga2Cl6 | 31.040 | 9 | −67.03652 |  | 0.1240 |
| VASP | r2scan+rvv10 | 600 | Ga2Cl6 | 28.426 | 7 | −67.10105 | 0.003 | 0.0040 |
| VASP | r2scan+rvv10 | 600 | Ga2Cl6 | 28.426 | 34 | −67.10170 | 0.054 | 0.0043 |
| VASP | r2scan+rvv10 (spin) | 500 | Co1Cl2 | 23.249 | 10 | −28.51594 |  | 0.0247 |
| VASP | r2scan+rvv10 (spin) | 600 | Co1Cl2 | 20.544 | 8 | −28.60235 | 0.003 | 0.0051 |
| VASP | r2scan+rvv10 (spin) | 600 | Co1Cl2 | 20.480 | 8 | −28.60209 | 0.228 | 0.0023 |
| VASP | r2scan+rvv10 | 500 | Co1Cl2 | 20.480 | 10 | −27.00950 |  | 0.7703 |
| VASP | r2scan+rvv10 (spin) | 500 | Co1Cl2 | 20.480 | 10 | −28.55981 |  | 0.0020 |
| VASP | r2scan+rvv10 (spin) | 500 | Co2Cl4 | 20.480 | 13 | −57.09523 |  | 0.0159 |
| VASP | r2scan+rvv10 (spin) | 500 | Co2Cl4 | 20.480 | 8 | −57.12447 |  | 0.0072 |
| VASP | r2scan+rvv10 (spin) | 500 | Co1Cl2 | 20.480 | 16 | −28.55935 |  | 0.0022 |
| VASP | r2scan+rvv10 (spin) | 500 | Co2Cl4 | 20.480 | 21 | −57.09780 |  | 0.0147 |
| VASP | r2scan+rvv10 (spin) | 500 | Co1Cl2 | 20.480 | 20 | −28.55967 |  | 0.0020 |
| VASP | r2scan+rvv10 (spin) | 600 | Co2Cl4 | 20.480 | 21 | −57.20839 | 0.012 | 0.0032 |
| VASP | r2scan+rvv10 (spin) | 500 | Co1Cl2 | 23.249 | 35 | −28.51585 |  | 0.0248 |
| VASP | r2scan+rvv10 (spin) | 500 | Co2Cl4 | 23.249 | 46 | −57.00877 |  | 0.0077 |
| VASP | r2scan+rvv10 (spin) | 500 | Ga1Co1 | 11.534 | 19 | −25.26483 |  | 0.0000 |
| VASP | r2scan+rvv10 (spin) | 600 | Ga1Co1 | 11.468 | 40 | −25.27892 | 0.056 | 0.0000 |
| VASP | r2scan+rvv10 | 500 | Ga1Co1 | 11.468 | 84 | −25.22951 |  | 0.0000 |
| VASP | r2scan+rvv10 (spin) | 500 | Ga1Co1 | 11.468 | 84 | −25.24813 |  | 0.0000 |
| VASP | r2scan+rvv10 (spin) | 500 | Ga2Co2 | 11.468 | 45 | −50.45326 |  | 0.0000 |
| VASP | r2scan+rvv10 (spin) | 500 | Ga1Co1 | 11.468 | 85 | −25.24669 |  | 0.0000 |
| VASP | r2scan+rvv10 (spin) | 500 | Ga2Co2 | 11.468 | 115 | −50.55526 |  | 0.0000 |
| VASP | r2scan+rvv10 (spin) | 500 | Ga2Co2 | 11.468 | 115 | −50.53357 |  | 0.0000 |
| VASP | r2scan+rvv10 (spin) | 500 | Ga4Co4 | 11.468 | 60 | −100.88664 |  | 0.1151 |
| VASP | r2scan+rvv10 (spin) | 600 | Ga2Co2 | 11.513 | 30 | −50.63552 | −0.020 | 0.0000 |
| VASP | r2scan+rvv10 (spin) | 600 | Ga2Co2 | 11.513 | 224 | −50.64525 | 0.157 | 0.0000 |
